# A search for the first reaction for S1: Y2Ta2Po

Its self-consistent runs, the preliminary ones and those for corrections included. Energies and band edges depend on the cutoff and k-points, and different programs and functionals share no zero. More runs aren't shown, and the results use them
| Program | Functional | Cutoff (eV) | Cell | Å³/atom | k-points | Energy (eV) | Pressure (GPa) | Largest force (eV/Å) |
| --- | --- | --- | --- | --- | --- | --- | --- | --- |
| VASP | r2scan+rvv10 (spin) | 500 | Ta30 | 18.439 | 5 | −1521.45746 |  | 0.0846 |
| VASP | r2scan+rvv10 | 600 | Ta30 | 18.267 | 7 | −1521.84155 | −0.011 | 0.0128 |
| VASP | r2scan+rvv10 (spin) | 500 | Ta30 | 18.267 | 12 | −1521.55462 |  | 0.0530 |
| VASP | r2scan+rvv10 | 500 | Ta30 | 18.267 | 12 | −1521.55464 |  | 0.0527 |
| VASP | r2scan+rvv10 | 600 | Ta30 | 18.267 | 18 | −1521.74567 | −0.029 | 0.0365 |
| VASP | r2scan+rvv10 (spin) | 500 | N4 | 22.291 | 15 | −36.05273 |  | 0.8849 |
| VASP | r2scan+rvv10 | 600 | N4 | 20.298 | 9 | −36.10098 | 0.019 | 0.0264 |
| VASP | r2scan+rvv10 | 600 | N4 | 20.020 | 9 | −36.10134 | 0.048 | 0.0305 |
| VASP | r2scan+rvv10 | 600 | N4 | 20.020 | 39 | −36.10165 | −0.016 | 0.0299 |
| VASP | r2scan+rvv10 (spin) | 500 | Al2N2 | 10.408 | 21 | −38.05245 |  | 0.0016 |
| VASP | r2scan+rvv10 | 600 | Al2N2 | 10.348 | 15 | −38.04971 | 0.057 | 0.0006 |
| VASP | r2scan+rvv10 | 600 | Al2N2 | 10.348 | 56 | −38.05494 | 0.065 | 0.0033 |
| VASP | r2scan+rvv10 (spin) | 500 | Al1N1 | 10.434 | 16 | −18.97749 |  | 0.0000 |
| VASP | r2scan+rvv10 | 600 | Al1N1 | 10.376 | 10 | −18.97318 | 0.041 | 0.0000 |
| VASP | r2scan+rvv10 | 600 | Al1N1 | 10.376 | 47 | −18.97982 | 0.050 | 0.0000 |
| VASP | r2scan+rvv10 (spin) | 500 | Al2N2 | 9.799 | 21 | −37.62397 |  | 0.0000 |
| VASP | r2scan+rvv10 | 600 | Al2N2 | 9.641 | 15 | −37.63010 | 0.262 | 0.0000 |
| VASP | r2scan+rvv10 | 600 | Al2N2 | 9.641 | 48 | −37.63108 | 0.267 | 0.0000 |
| VASP | r2scan+rvv10 (spin) | 500 | Y3Al1N1 | 21.764 | 8 | −81.35052 |  | 0.0000 |
| VASP | r2scan+rvv10 | 600 | Y3Al1N1 | 21.528 | 10 | −81.33186 | 0.106 | 0.0000 |
| VASP | r2scan+rvv10 (spin) | 500 | Y3Al1N1 | 21.528 | 19 | −81.32504 |  | 0.0000 |
| VASP | r2scan+rvv10 | 500 | Y3Al1N1 | 21.528 | 19 | −81.32492 |  | 0.0000 |
| VASP | r2scan+rvv10 | 600 | Y3Al1N1 | 21.528 | 28 | −81.32158 | 0.107 | 0.0000 |
| VASP | r2scan+rvv10 (spin) | 500 | Y1N1 | 14.771 | 16 | −33.11920 |  | 0.0000 |
| VASP | r2scan+rvv10 | 600 | Y1N1 | 14.582 | 16 | −33.12254 | 0.204 | 0.0000 |
| VASP | r2scan+rvv10 | 600 | Y1N1 | 14.582 | 72 | −33.12867 | 0.083 | 0.0000 |
| VASP | r2scan+rvv10 | 600 | Y1N1 | 14.582 | 35 | −33.12814 | 0.101 | 0.0000 |
